# Band alignment by G₀W₀ for S2: Pd2SCl6

Its self-consistent runs, the preliminary ones and those for corrections included. Energies and band edges depend on the cutoff and k-points, and different programs and functionals share no zero. A gap that is reported also takes in k-points off these meshes
| Program | Functional | Cutoff (eV) | Cell | Å³/atom | k-points | Energy (eV) | Band edges on its mesh (eV) | Pressure (GPa) | Largest force (eV/Å) |
| --- | --- | --- | --- | --- | --- | --- | --- | --- | --- |
| Our DFT code | r2scan+rvv10 | 500 | Pd4S2Cl12 | 24.713 | 14 | −42750.62375 | 3.8592 5.2101 | 0.020 | 0.0286 |
| Our DFT code | r2scan+rvv10 | 500 | Pd4S2Cl12 | 24.713 | 51 | −42750.62399 | 3.8494 5.2075 | 0.020 | 0.0287 |
| Our DFT code | r2scan+rvv10 | 500 | Pd4S2Cl12 | 24.713 | 14 | −42750.62375 | 3.8592 5.2101 |  |  |
| Our DFT code | r2scan+rvv10 | 500 | Cl24S4Pd8 | 51.894 | 4 | −85500.10485 | −1.4032 0.0019 | 0.034 | 0.0935 |
| Our DFT code | r2scan+rvv10 | 500 | Cl24S4Pd8 | 51.894 | 5 | −85500.09843 | −1.4156 0.0020 | 0.035 | 0.0938 |
| Our DFT code | r2scan+rvv10 | 500 | Pd4S2Cl12 | 24.713 | 19 | −42750.62404 | 3.8483 5.2097 | 0.020 | 0.0287 |
| Our DFT code | r2scan+rvv10 | 500 | Cl24S4Pd8 | 44.614 | 5 | −85500.30059 | −0.8980 0.5978 | 0.045 | 0.0598 |
| Our DFT code | r2scan+rvv10 | 500 | Cl24S4Pd8 | 44.614 | 5 | −85500.29093 | −0.8978 0.5980 | 0.046 | 0.0599 |
| Our DFT code | r2scan+rvv10 | 500 | Pd4S2Cl12 | 24.713 | 19 | −42750.62375 | 3.8561 5.2101 | 0.020 | 0.0286 |
| Our DFT code | r2scan+rvv10 | 500 | Cl24S4Pd8 | 57.098 | 4 | −85499.30253 | −1.7289 −0.3562 | 0.007 | 0.1208 |
| Our DFT code | r2scan+rvv10 | 500 | Cl24S4Pd8 | 57.098 | 5 | −85499.29728 | −1.7290 −0.3615 | 0.008 | 0.1210 |
| Our DFT code | r2scan+rvv10 | 500 | Pd4S2Cl12 | 24.713 | 19 | −42750.62404 | 3.8537 5.2005 | 0.020 | 0.0288 |
| Our DFT code | r2scan+rvv10 | 500 | Cl36S6Pd12 | 37.980 | 5 | −128250.92372 | 0.1637 1.5733 | 0.038 | 0.0309 |
| Our DFT code | r2scan+rvv10 | 500 | Cl36S6Pd12 | 37.980 | 5 | −128250.91237 | 0.1639 1.5735 | 0.039 | 0.0308 |
| Our DFT code | r2scan+rvv10 | 500 | Pd4S2Cl12 | 24.713 | 10 | −42750.62352 | 3.8416 5.2231 | 0.021 | 0.0285 |
| VASP | r2scan+rvv10 | 600 | Pd4S2Cl12 | 24.713 | 14 | −178.91599 |  | 0.057 | 0.0152 |

Further known sources of error: the limited number of empty bands.
